# A search for the easiest sulfiding for F1-1: K16CaPb11Br32O4

Its self-consistent runs, the preliminary ones and those for corrections included. Energies and band edges depend on the cutoff and k-points, and different programs and functionals share no zero
| Program | Functional | Cutoff (eV) | Cell | Å³/atom | k-points | Energy (eV) | Pressure (GPa) | Largest force (eV/Å) |
| --- | --- | --- | --- | --- | --- | --- | --- | --- |
| VASP | r2scan+rvv10 (spin) | 500 | K1Br1 | 36.099 | 8 | −25.18646 |  | 0.0000 |
| VASP | r2scan+rvv10 | 600 | K1Br1 | 34.927 | 8 | −25.19224 | 0.014 | 0.0000 |
| VASP | r2scan+rvv10 | 600 | K1Br1 | 34.927 | 20 | −25.19265 | 0.019 | 0.0000 |
| VASP | r2scan+rvv10 (spin) | 500 | K4Pb8Br20 | 32.580 | 5 | −780.31902 |  | 0.0460 |
| VASP | r2scan+rvv10 | 600 | K4Pb8Br20 | 31.246 | 3 | −780.49925 | −0.001 | 0.0150 |
| VASP | r2scan+rvv10 | 600 | K4Pb8Br20 | 31.246 | 10 | −780.49848 | 0.005 | 0.0187 |
| VASP | r2scan+rvv10 (spin) | 500 | Pb12Br8O8 | 26.248 | 6 | −852.57243 |  | 0.0310 |
| VASP | r2scan+rvv10 | 600 | Pb12Br8O8 | 25.278 | 3 | −852.62087 | 0.001 | 0.0035 |
| VASP | r2scan+rvv10 | 600 | Pb12Br8O8 | 25.279 | 12 | −852.67798 | −0.047 | 0.0152 |
| VASP | r2scan+rvv10 (spin) | 500 | Br2Ca1O2Pb2 | 25.223 | 13 | −173.07830 |  | 0.0782 |
| VASP | r2scan+rvv10 | 600 | Br2Ca1O2Pb2 | 23.853 | 9 | −173.12660 | 0.025 | 0.0097 |
| VASP | r2scan+rvv10 | 600 | Br2Ca1O2Pb2 | 23.853 | 40 | −173.12955 | 0.001 | 0.0109 |
| VASP | r2scan+rvv10 | 600 | S1H2 | 650.000 | 1 | −14.82476 | −0.001 | 0.0001 |
| VASP | r2scan+rvv10 | 600 | O1H2 | 650.000 | 1 | −15.06425 | −0.002 | 0.0013 |
| VASP | r2scan+rvv10 | 600 | O1H2 | 650.000 | 1 | −15.06426 | −0.002 | 0.0012 |
| VASP | r2scan+rvv10 (spin) | 500 | Pb4S4 | 26.762 | 12 | −259.18728 |  | 0.0161 |
| VASP | r2scan+rvv10 | 600 | Pb4S4 | 26.123 | 8 | −259.20565 | −0.004 | 0.0071 |
| VASP | r2scan+rvv10 | 600 | Pb4S4 | 26.123 | 27 | −258.96889 | 0.428 | 0.0062 |
| VASP | r2scan+rvv10 | 600 | Pb4S4 | 26.255 | 27 | −258.98092 | 0.034 | 0.0012 |
| VASP | r2scan+rvv10 (spin) | 500 | K2Ca2Br6 | 32.556 | 9 | −140.14119 |  | 0.0249 |
| VASP | r2scan+rvv10 | 600 | K2Ca2Br6 | 31.400 | 6 | −140.18365 | 0.009 | 0.0032 |
| VASP | r2scan+rvv10 | 600 | K2Ca2Br6 | 31.400 | 23 | −140.18655 | 0.008 | 0.0029 |
| VASP | r2scan+rvv10 (spin) | 500 | K8Ca2Br12 | 35.057 | 4 | −291.02739 |  | 0.0367 |
| VASP | r2scan+rvv10 | 600 | K8Ca2Br12 | 33.360 | 2 | −291.14537 | −0.005 | 0.0012 |
| VASP | r2scan+rvv10 | 600 | K8Ca2Br12 | 33.360 | 8 | −291.15509 | 0.001 | 0.0018 |
| VASP | r2scan+rvv10 (spin) | 500 | K4Pb4Br12 | 34.825 | 5 | −440.31897 |  | 0.0227 |
| VASP | r2scan+rvv10 | 600 | K4Pb4Br12 | 32.378 | 4 | −440.59825 | 0.028 | 0.0130 |
| VASP | r2scan+rvv10 | 600 | K4Pb4Br12 | 32.419 | 4 | −440.59931 | −0.002 | 0.0030 |
| VASP | r2scan+rvv10 | 600 | K4Pb4Br12 | 32.419 | 14 | −440.58921 | 0.024 | 0.0132 |
